# A pull to the peak of the stress for Lu: Lu6GeAu

Its self-consistent runs, the preliminary ones and those for corrections included. Energies and band edges depend on the cutoff and k-points, and different programs and functionals share no zero
| Program | Functional | Cutoff (eV) | Cell | Å³/atom | k-points | Energy (eV) | Pressure (GPa) | Largest force (eV/Å) |
| --- | --- | --- | --- | --- | --- | --- | --- | --- |
| Our DFT code | r2scan+rvv10 | 500 | Lu2 | 28.463 | 120 | −29481.76702 | −0.002 | 0.0000 |
| Our DFT code | r2scan+rvv10 | 500 | Lu2 | 28.467 | 280 | −29481.76602 | 0.002 | 0.0000 |
| Our DFT code | r2scan+rvv10 | 500 | Lu2 | 28.591 | 448 | −29481.76420 | −0.161 | 0.0000 |
| Our DFT code | r2scan+rvv10 | 500 | Lu2 | 28.998 | 448 | −29481.76264 | −0.845 | 0.0000 |
| Our DFT code | r2scan+rvv10 | 500 | Lu2 | 28.664 | 448 | −29481.76426 | −0.286 | 0.0000 |
| Our DFT code | r2scan+rvv10 | 500 | Lu2 | 29.243 | 448 | −29481.74256 | −1.017 | 0.0000 |
| Our DFT code | r2scan+rvv10 | 500 | Lu2 | 29.994 | 448 | −29481.68353 | −1.837 | 0.0000 |
| Our DFT code | r2scan+rvv10 | 500 | Lu2 | 30.719 | 448 | −29481.58788 | −2.669 | 0.0000 |
| Our DFT code | r2scan+rvv10 | 500 | Lu2 | 30.774 | 448 | −29481.58792 | −2.739 | 0.0000 |
| Our DFT code | r2scan+rvv10 | 500 | Lu2 | 31.532 | 448 | −29481.45863 | −3.458 | 0.0000 |
| Our DFT code | r2scan+rvv10 | 500 | Lu2 | 32.269 | 448 | −29481.30610 | −3.976 | 0.0000 |
| Our DFT code | r2scan+rvv10 | 500 | Lu2 | 32.984 | 448 | −29481.13866 | −4.305 | 0.0000 |
| Our DFT code | r2scan+rvv10 | 500 | Lu2 | 33.678 | 448 | −29480.96312 | −4.436 | 0.0000 |
| Our DFT code | r2scan+rvv10 | 500 | Lu2 | 33.768 | 448 | −29480.96306 | −4.521 | 0.0000 |
| Our DFT code | r2scan+rvv10 | 500 | Lu2 | 34.536 | 448 | −29480.78358 | −4.547 | 0.0000 |
| Our DFT code | r2scan+rvv10 | 500 | Lu2 | 34.609 | 448 | −29480.78351 | −4.613 | 0.0000 |
| Our DFT code | r2scan+rvv10 | 500 | Lu2 | 35.437 | 448 | −29480.60337 | −4.548 | 0.0000 |
| Our DFT code | r2scan+rvv10 | 500 | Lu2 | 36.253 | 448 | −29480.42530 | −4.359 | 0.0000 |
| Our DFT code | r2scan+rvv10 | 500 | Lu2 | 36.435 | 448 | −29480.42543 | −4.521 | 0.0000 |
